# A pull to the peak of the stress for F1-1: Li4MgN2O8

Its self-consistent runs, the preliminary ones and those for corrections included. Energies and band edges depend on the cutoff and k-points, and different programs and functionals share no zero. A gap that is reported also takes in k-points off these meshes
| Program | Functional | Cutoff (eV) | Cell | Å³/atom | k-points | Energy (eV) | Band edges on its mesh (eV) | Pressure (GPa) | Largest force (eV/Å) |
| --- | --- | --- | --- | --- | --- | --- | --- | --- | --- |
| Our DFT code | r2scan+rvv10 | 500 | Li16Mg4N8O32 | 9.443 | 10 | −32249.36078 | 4.0960 6.0241 | 0.002 | 0.0022 |
| Our DFT code | r2scan+rvv10 | 500 | Li16Mg4N8O32 | 9.443 | 37 | −32249.36066 | 4.0960 6.0235 | 0.002 | 0.0023 |
| Our DFT code | r2scan+rvv10 | 500 | Li16Mg4N8O32 | 9.484 | 16 | −32249.34894 | 4.0717 5.9542 | −0.268 | 0.0016 |
| Our DFT code | r2scan+rvv10 | 500 | Li16Mg4N8O32 | 9.580 | 16 | −32249.33014 | 3.9396 5.8878 | −0.808 | 0.0007 |
| Our DFT code | r2scan+rvv10 | 500 | Li16Mg4N8O32 | 9.580 | 16 | −32249.32889 | 3.9494 5.8916 | −0.736 | 0.0010 |
| Our DFT code | r2scan+rvv10 | 500 | Li16Mg4N8O32 | 9.484 | 16 | −32249.34194 | 4.0754 5.9525 | −0.250 | 0.0010 |
| Our DFT code | r2scan+rvv10 | 500 | Li16Mg4N8O32 | 9.484 | 16 | −32249.32843 | 4.0693 5.9400 | −0.227 | 0.0020 |
| Our DFT code | r2scan+rvv10 | 500 | Li16Mg4N8O32 | 9.484 | 16 | −32249.33275 | 4.0781 5.9542 | −0.285 | 0.0025 |
| Our DFT code | r2scan+rvv10 | 500 | Li16Mg4N8O32 | 9.470 | 16 | −32249.34967 | 4.0886 5.9644 | −0.200 | 0.0017 |
| Our DFT code | r2scan+rvv10 | 500 | Li16Mg4N8O32 | 9.472 | 16 | −32249.34969 | 4.0873 5.9636 | −0.204 | 0.0021 |
| Our DFT code | r2scan+rvv10 | 500 | Li16Mg4N8O32 | 9.549 | 16 | −32249.19337 | 4.0698 5.8001 | −0.683 | 0.0025 |
| Our DFT code | r2scan+rvv10 | 500 | Li16Mg4N8O32 | 9.571 | 16 | −32249.19385 | 4.0419 5.7861 | −0.793 | 0.0012 |
| Our DFT code | r2scan+rvv10 | 500 | Li16Mg4N8O32 | 9.688 | 16 | −32248.73086 | 4.0300 5.5963 | −1.342 | 0.0007 |
| Our DFT code | r2scan+rvv10 | 500 | Li16Mg4N8O32 | 9.720 | 16 | −32248.73222 | 3.9890 5.5745 | −1.492 | 0.0010 |
| Our DFT code | r2scan+rvv10 | 500 | Li16Mg4N8O32 | 9.856 | 16 | −32247.97959 | 3.9863 5.4133 | −2.092 | 0.0123 |
| Our DFT code | r2scan+rvv10 | 500 | Li16Mg4N8O32 | 9.899 | 16 | −32247.98571 | 3.9363 5.3821 | −2.239 | 0.0087 |
| Our DFT code | r2scan+rvv10 | 500 | Li16Mg4N8O32 | 9.906 | 16 | −32247.98668 | 3.9241 5.3755 | −2.240 | 0.0069 |
| Our DFT code | r2scan+rvv10 | 500 | Li16Mg4N8O32 | 10.080 | 16 | −32247.04015 | 3.8902 5.2252 | −2.267 | 0.0082 |
| Our DFT code | r2scan+rvv10 | 500 | Li16Mg4N8O32 | 10.162 | 16 | −32247.18134 | 3.7762 5.1356 | −1.922 | 0.0101 |
| Our DFT code | r2scan+rvv10 | 500 | Li16Mg4N8O32 | 10.249 | 16 | −32247.21390 | 3.6704 5.0467 | −1.843 | 0.0072 |
| Our DFT code | r2scan+rvv10 | 500 | Li16Mg4N8O32 | 10.261 | 16 | −32247.21375 | 3.6611 5.0435 | −1.941 | 0.0041 |
| Our DFT code | r2scan+rvv10 | 500 | Li16Mg4N8O32 | 9.814 | 16 | −32248.39420 | 3.9527 5.4683 | −1.896 | 0.0053 |
| Our DFT code | r2scan+rvv10 | 500 | Li16Mg4N8O32 | 10.086 | 16 | −32247.57524 | 3.7890 5.2114 | −1.950 | 0.0050 |
| Our DFT code | r2scan+rvv10 | 500 | Li16Mg4N8O32 | 10.101 | 16 | −32247.58321 | 3.7697 5.1943 | −1.854 | 0.0073 |
| Our DFT code | r2scan+rvv10 | 500 | Li16Mg4N8O32 | 10.129 | 16 | −32247.58672 | 3.7404 5.1674 | −1.830 | 0.0074 |
| Our DFT code | r2scan+rvv10 | 500 | Li16Mg4N8O32 | 9.860 | 16 | −32248.19870 | 3.9379 5.4203 | −2.079 | 0.0098 |
| Our DFT code | r2scan+rvv10 | 500 | Li16Mg4N8O32 | 10.019 | 16 | −32247.76631 | 3.8257 5.2715 | −1.996 | 0.0073 |
| Our DFT code | r2scan+rvv10 | 500 | Li16Mg4N8O32 | 10.023 | 16 | −32247.76709 | 3.8190 5.2679 | −1.974 | 0.0110 |
